# The study of a defect in HSE06 for F1-1: KRbTa3AuO9

Its self-consistent runs, the preliminary ones and those for corrections included. Energies and band edges depend on the cutoff and k-points, and different programs and functionals share no zero. A gap that is reported also takes in k-points off these meshes
| Program | Functional | Cutoff (eV) | Cell | Å³/atom | k-points | Energy (eV) | Band edges on its mesh (eV) | Pressure (GPa) | Largest force (eV/Å) |
| --- | --- | --- | --- | --- | --- | --- | --- | --- | --- |
| Our DFT code | r2scan+rvv10 | 500 | Rb4K4Au4Ta12O36 | 15.566 | 7 | −211735.22502 | 7.8508 10.2505 | −0.382 | 0.1899 |
| Our DFT code | r2scan+rvv10 | 500 | Rb4K4Au4Ta12O36 | 15.542 | 7 | −211735.23075 | 7.8861 10.2878 | −0.003 | 0.0091 |
| Our DFT code | r2scan+rvv10 | 500 | Rb4K4Au4Ta12O36 | 15.542 | 26 | −211735.23069 | 7.8875 10.2878 | −0.003 | 0.0091 |
| Our DFT code | r2scan (the frozen core as stored) | 500 | Rb4K4Au4Ta12O36 | 15.542 | 7 | −211800.94937 | 7.9120 10.3104 | 1.040 | 0.0772 |
| Our DFT code | r2scan (the frozen core as stored) | 500 | Rb4K4Au4Ta12O36 | 15.542 | 26 | −211800.94931 | 7.9133 10.3104 | 1.040 | 0.0772 |
| Our DFT code | r2scan (the frozen core as stored) | 500 | Rb4K4Au4Ta12O36 | 15.542 | 26 | −211800.94931 | 7.9133 10.3104 |  |  |
| Our DFT code | hse06 (the frozen core as stored) | 500 | Rb4K4Au4Ta12O36 | 15.542 | 6 | −211513.00335 | 7.4632 10.6418 |  |  |
| Our DFT code | r2scan (the frozen core as stored) | 500 | Rb4K4Au4Ta12O36 | 15.542 | 14 | −211800.94933 | 7.9133 10.3349 | 1.040 | 0.0772 |
| VASP | r2scan | 420 | Rb4K4Au4Ta12O36 | 15.542 | 14 | −1237.53432 |  | 0.585 | 0.1667 |
| VASP | r2scan+rvv10 | 420 | Rb4K4Au4Ta12O36 | 15.542 | 14 | −1224.93354 |  | −0.401 | 0.2238 |
| Our DFT code | r2scan | 500 | Rb4K4Au4Ta12O36 | 15.542 | 7 | −211800.83320 | 7.9162 10.3193 | 1.176 | 0.0485 |
| Our DFT code | r2scan | 500 | Rb4K4Au4Ta12O36 | 15.542 | 26 | −211800.83314 | 7.9175 10.3193 | 1.176 | 0.0485 |
| Our DFT code | r2scan | 500 | Rb4K4Au4Ta12O36 | 15.542 | 7 | −211800.83320 | 7.9162 10.3193 |  |  |
| Our DFT code | r2scan | 500 | Rb4K4Au4Ta12O36 | 15.542 | 10 | −211800.83310 | 7.9179 10.3438 |  |  |

Its other runs
| Program | Run | Functional | Cutoff or basis | Atoms | k-mesh | Charge | Energy (eV) | Levels round the gap (eV) |
| --- | --- | --- | --- | --- | --- | --- | --- | --- |
| VASP | supercell | pbesol | 300 eV | 60 | one point |  | −507.08794 | 1.113 1.395 3.477 3.629 |
| VASP | supercell | pbesol | 300 eV | 59 | one point | -1 | −501.31046 | 1.002 1.339 3.397 3.543 |
| VASP | supercell | pbesol | 300 eV | 59 | one point | -1 | −501.29167 | 1.004 1.272 3.392 3.562 |
| VASP | supercell | pbesol | 300 eV | 59 | one point | +1 | −503.28603 | 0.116 0.359 0.674 3.411 |
| VASP | supercell | pbesol | 300 eV | 59 | one point | +1 | −503.28518 | 0.117 0.354 0.667 3.412 |
| VASP | supercell | pbesol | 300 eV | 59 | one point | +1 | −503.28371 | 0.118 0.360 0.674 3.410 |
| VASP | supercell | pbesol | 300 eV | 59 | one point |  | −502.51886 | 0.601 0.861 3.395 3.560; 0.239 0.709 1.069 3.407 |
| VASP | supercell | pbesol | 300 eV | 59 | one point |  | −502.51851 | 0.608 0.870 3.397 3.563; 0.245 0.715 1.078 3.409 |
| VASP | supercell | r2scan+rvv10 | 420 eV | 60 | one point |  | −1224.93744 | 0.674 0.972 3.479 3.630 |
| VASP | supercell | r2scan+rvv10 | 420 eV | 59 | one point | -1 | −1214.38973 | 0.555 0.914 3.395 3.541 |
| VASP | supercell distorted for a carrier | pbesol | 300 eV | 59 | one point | -1 | −500.68138 | 1.359 1.823 3.455 3.572 |
| VASP | supercell distorted for a carrier | pbesol | 300 eV | 59 | one point | -1 | −500.90660 | 1.281 1.734 3.439 3.581 |
| VASP | supercell distorted for a carrier | pbesol | 300 eV | 59 | one point | -1 | −500.97053 | 1.286 1.710 3.441 3.603 |
| VASP | supercell distorted for a carrier | pbesol | 300 eV | 59 | one point | -1 | −497.33195 | 1.340 1.679 3.190 3.450 |
| VASP | supercell | hse06 | 420 eV | 59 | one point | -1 | −580.68969 | 0.057 0.469 3.720 3.879 |
| VASP | supercell | hse06 | 420 eV | 60 | one point |  | −586.15459 | 0.183 0.526 3.807 3.968 |
| VASP | supercell | hse06 | 420 eV | 59 | one point |  | −581.40481 | −0.428 −0.141 3.724 3.901; −0.555 −0.079 0.926 3.744 |
